# A search for the whole electrode reaction for F2-1: Cs15Na3Nb2V2AsPO24

Its self-consistent runs, the preliminary ones and those for corrections included. Energies and band edges depend on the cutoff and k-points, and different programs and functionals share no zero
| Program | Functional | Cutoff (eV) | Cell | Å³/atom | k-points | Energy (eV) | Pressure (GPa) | Largest force (eV/Å) |
| --- | --- | --- | --- | --- | --- | --- | --- | --- |
| VASP | r2scan+rvv10 (spin) | 500 | Cs12As4O16 | 23.430 | 5 | −525.66112 |  | 0.0414 |
| VASP | r2scan+rvv10 | 600 | Cs12As4O16 | 22.895 | 3 | −525.65860 | 0.043 | 0.0133 |
| VASP | r2scan+rvv10 | 600 | Cs12As4O16 | 22.895 | 12 | −525.66945 | 0.017 | 0.0095 |
| VASP | r2scan+rvv10 (spin) | 500 | Cs12Nb4O16 | 24.878 | 5 | −588.49510 |  | 0.0682 |
| VASP | r2scan+rvv10 | 600 | Cs12Nb4O16 | 24.163 | 4 | −588.59347 | 0.009 | 0.0232 |
| VASP | r2scan+rvv10 | 600 | Cs12Nb4O16 | 24.163 | 12 | −588.59576 | 0.011 | 0.0218 |
| VASP | r2scan+rvv10 (spin) | 500 | Cs4Na2P2O8 | 18.113 | 10 | −214.51287 |  | 0.0725 |
| VASP | r2scan+rvv10 | 600 | Cs4Na2P2O8 | 17.588 | 6 | −214.56288 | −0.027 | 0.0386 |
| VASP | r2scan+rvv10 | 600 | Cs4Na2P2O8 | 17.588 | 25 | −214.56293 | −0.001 | 0.0360 |
| VASP | r2scan+rvv10 (spin) | 500 | Cs4Na2V2O8 | 19.422 | 8 | −228.26300 |  | 0.3905 |
| VASP | r2scan+rvv10 | 600 | Cs4Na2V2O8 | 18.860 | 6 | −228.35001 | −0.008 | 0.0118 |
| VASP | r2scan+rvv10 | 600 | Cs4Na2V2O8 | 18.860 | 25 | −228.34978 | 0.032 | 0.0112 |
| VASP | r2scan+rvv10 (spin) | 500 | Li6As2 | 15.905 | 10 | −59.47556 |  | 0.0270 |
| VASP | r2scan+rvv10 | 600 | Li6As2 | 15.836 | 8 | −59.46528 | −0.003 | 0.0033 |
| VASP | r2scan+rvv10 | 600 | Li6As2 | 15.836 | 24 | −59.50529 | −0.176 | 0.0012 |
| VASP | r2scan+rvv10 (spin) | 500 | Cs19Na1 | 111.173 | 4 | −502.02627 |  | 0.0292 |
| VASP | r2scan+rvv10 (spin) | 500 | Na2Cs6 | 90.679 | 4 | −163.98335 |  | 0.0067 |
| VASP | r2scan+rvv10 | 600 | Na2Cs6 | 87.177 | 6 | −163.98756 | 0.001 | 0.0008 |
| VASP | r2scan+rvv10 | 600 | Na2Cs6 | 87.177 | 12 | −163.95962 | 0.009 | 0.0019 |
| VASP | r2scan+rvv10 (spin) | 500 | Li2O1 | 7.961 | 16 | −19.90133 |  | 0.0000 |
| VASP | r2scan+rvv10 | 600 | Li2O1 | 7.968 | 10 | −19.90801 | 0.002 | 0.0000 |
| VASP | r2scan+rvv10 | 600 | Li2O1 | 7.968 | 35 | −19.90823 | 0.003 | 0.0000 |
| VASP | r2scan+rvv10 (spin) | 500 | Nb2V4P2 | 14.175 | 15 | −139.05623 |  | 0.1518 |
| VASP | r2scan+rvv10 | 600 | Nb2V4P2 | 13.916 | 23 | −139.18475 | 0.017 | 0.0045 |
| VASP | r2scan+rvv10 (spin) | 500 | Nb2V4P2 | 13.916 | 52 | −139.09832 |  | 0.0817 |
| VASP | r2scan+rvv10 | 500 | Nb2V4P2 | 13.916 | 52 | −139.09832 |  | 0.0810 |
| VASP | r2scan+rvv10 (spin) | 500 | Nb2V4P2 | 13.916 | 52 | −139.09832 |  | 0.0799 |
| VASP | r2scan+rvv10 (spin) | 500 | Nb2V4P2 | 13.916 | 52 | −139.09832 |  | 0.0795 |
| VASP | r2scan+rvv10 | 600 | Nb2V4P2 | 13.916 | 88 | −139.18832 | −0.022 | 0.0696 |
| VASP | r2scan+rvv10 (spin) | 500 | Cs5Na1 | 99.278 | 6 | −134.48351 |  | 0.0125 |
| VASP | r2scan+rvv10 | 600 | Cs5Na1 | 100.577 | 6 | −134.48692 | 0.006 | 0.0024 |
| VASP | r2scan+rvv10 | 600 | Cs5Na1 | 100.577 | 16 | −134.47672 | 0.027 | 0.0175 |
| VASP | r2scan+rvv10 (spin) | 500 | Li16O8 | 7.962 | 12 | −159.20865 |  | 0.0279 |
| VASP | r2scan+rvv10 | 600 | Li16O8 | 7.965 | 8 | −159.26018 | −0.021 | 0.0316 |
| VASP | r2scan+rvv10 | 600 | Li16O8 | 7.965 | 27 | −159.26097 | −0.023 | 0.0314 |
| VASP | r2scan+rvv10 (spin) | 500 | Nb2V4 | 15.120 | 8 | −115.24966 |  | 0.0000 |
| VASP | r2scan+rvv10 (spin) | 600 | Nb2V4 | 14.977 | 10 | −115.37142 | 0.124 | 0.0000 |
| VASP | r2scan+rvv10 | 500 | Nb2V4 | 14.977 | 20 | −115.28448 |  | 0.0000 |
| VASP | r2scan+rvv10 (spin) | 500 | Nb2V4 | 14.977 | 20 | −115.28452 |  | 0.0000 |
| VASP | r2scan+rvv10 (spin) | 500 | Nb2V4 | 14.977 | 20 | −115.28459 |  | 0.0000 |
| VASP | r2scan+rvv10 (spin) | 500 | Nb2V4 | 14.977 | 40 | −115.28445 |  | 0.0000 |
| VASP | r2scan+rvv10 (spin) | 500 | Nb4V8 | 14.977 | 32 | −230.55526 |  | 0.0020 |
| VASP | r2scan+rvv10 (spin) | 500 | Nb2V4 | 14.977 | 22 | −115.27855 |  | 0.0000 |
| VASP | r2scan+rvv10 (spin) | 500 | Nb2V4 | 14.977 | 22 | −115.27933 |  | 0.0000 |
| VASP | r2scan+rvv10 (spin) | 600 | Nb2V4 | 14.977 | 29 | −115.34941 | 0.086 | 0.0000 |
| VASP | r2scan+rvv10 (spin) | 500 | As1Li6P1 | 15.331 | 10 | −53.92088 |  | 0.0396 |
| VASP | r2scan+rvv10 | 600 | As1Li6P1 | 15.199 | 8 | −53.91829 | −0.029 | 0.0326 |
| VASP | r2scan+rvv10 | 600 | As1Li6P1 | 15.199 | 24 | −53.95465 | −0.200 | 0.0361 |
| VASP | r2scan+rvv10 (spin) | 500 | Cs1 | 122.477 | 7 | −26.31338 |  | 0.0000 |
| VASP | r2scan+rvv10 | 600 | Cs1 | 118.096 | 16 | −26.23543 | −0.000 | 0.0000 |
| VASP | r2scan+rvv10 | 600 | Cs1 | 118.096 | 47 | −26.24670 | −0.007 | 0.0000 |
| VASP | r2scan+rvv10 (spin) | 500 | Na4 | 37.219 | 10 | −13.22443 |  | 0.0000 |
| VASP | r2scan+rvv10 | 600 | Na4 | 37.002 | 14 | −13.13524 | −0.003 | 0.0000 |
| VASP | r2scan+rvv10 | 600 | Na4 | 37.002 | 72 | −13.11468 | 0.024 | 0.0000 |
| VASP | r2scan+rvv10 (spin) | 500 | Nb1 | 18.258 | 20 | −25.89155 |  | 0.0000 |
| VASP | r2scan+rvv10 (spin) | 600 | Nb1 | 17.952 | 47 | −25.90174 | −0.086 | 0.0000 |
| VASP | r2scan+rvv10 (spin) | 600 | Nb1 | 17.952 | 47 | −25.90174 | −0.083 | 0.0000 |
| VASP | r2scan+rvv10 (spin) | 500 | Nb1 | 17.952 | 84 | −25.91662 |  | 0.0000 |
| VASP | r2scan+rvv10 | 500 | Nb1 | 17.952 | 84 | −25.91662 |  | 0.0000 |
| VASP | r2scan+rvv10 | 600 | Nb1 | 17.952 | 220 | −25.92789 | −0.417 | 0.0000 |
